# A search for the easiest hydrolysis for F1-1: Ta5Sb4As5Se8N18

Its self-consistent runs, the preliminary ones and those for corrections included. Energies and band edges depend on the cutoff and k-points, and different programs and functionals share no zero
| Program | Functional | Cutoff (eV) | Cell | Å³/atom | k-points | Energy (eV) | Pressure (GPa) | Largest force (eV/Å) |
| --- | --- | --- | --- | --- | --- | --- | --- | --- |
| VASP | r2scan+rvv10 (spin) | 500 | N4 | 22.291 | 15 | −36.05273 |  | 0.8849 |
| VASP | r2scan+rvv10 | 600 | N4 | 20.298 | 9 | −36.10098 | 0.019 | 0.0264 |
| VASP | r2scan+rvv10 | 600 | N4 | 20.013 | 9 | −36.10137 | 0.050 | 0.0315 |
| VASP | r2scan+rvv10 | 600 | N4 | 20.013 | 39 | −36.10162 | −0.013 | 0.0309 |
| VASP | r2scan+rvv10 (spin) | 500 | As8Se12 | 28.548 | 6 | −286.93669 |  | 0.0771 |
| VASP | r2scan+rvv10 | 600 | As8Se12 | 26.401 | 4 | −287.04449 | 0.012 | 0.0068 |
| VASP | r2scan+rvv10 | 600 | As8Se12 | 26.401 | 17 | −287.13585 | −0.040 | 0.0973 |
| VASP | r2scan+rvv10 (spin) | 500 | Ta6N10 | 12.748 | 11 | −415.10349 |  | 0.1757 |
| VASP | r2scan+rvv10 | 600 | Ta6N10 | 12.735 | 8 | −415.10225 | 0.034 | 0.0127 |
| VASP | r2scan+rvv10 | 600 | Ta6N10 | 12.735 | 28 | −415.14950 | −0.035 | 0.0281 |
| VASP | r2scan+rvv10 (spin) | 500 | Sb8Se12 | 29.116 | 8 | −378.35969 |  | 0.1003 |
| VASP | r2scan+rvv10 | 600 | Sb8Se12 | 28.109 | 4 | −378.30953 | −0.009 | 0.0081 |
| VASP | r2scan+rvv10 | 600 | Sb8Se12 | 28.109 | 15 | −378.35303 | −0.009 | 0.0718 |
| VASP | r2scan+rvv10 | 600 | O1H2 | 650.000 | 1 | −15.06425 | −0.002 | 0.0013 |
| VASP | r2scan+rvv10 | 600 | O1H2 | 650.000 | 1 | −15.06427 | −0.002 | 0.0012 |
| VASP | r2scan+rvv10 | 600 | As1H3 | 487.500 | 1 | −23.92484 | −0.003 | 0.0040 |
| VASP | r2scan+rvv10 | 600 | As1H3 | 487.500 | 1 | −23.92484 | −0.003 | 0.0041 |
| VASP | r2scan+rvv10 (spin) | 500 | Ta4N4O4 | 10.707 | 15 | −288.76937 |  | 0.1475 |
| VASP | r2scan+rvv10 | 600 | Ta4N4O4 | 10.605 | 11 | −288.79460 | 0.111 | 0.0275 |
| VASP | r2scan+rvv10 | 600 | Ta4N4O4 | 10.605 | 52 | −288.80195 | 0.090 | 0.0311 |
| VASP | r2scan+rvv10 (spin) | 500 | As16Se16 | 30.511 | 4 | −458.49220 |  | 0.1343 |
| VASP | r2scan+rvv10 | 600 | As16Se16 | 26.898 | 4 | −458.99213 | −0.007 | 0.0134 |
| VASP | r2scan+rvv10 | 600 | As16Se16 | 26.898 | 15 | −458.97995 | 0.004 | 0.0365 |
